# A pull to the peak of the stress for Mo: BaReMo5

Its self-consistent runs, the preliminary ones and those for corrections included. Energies and band edges depend on the cutoff and k-points, and different programs and functionals share no zero
| Program | Functional | Cutoff (eV) | Cell | Å³/atom | k-points | Energy (eV) | Pressure (GPa) | Largest force (eV/Å) |
| --- | --- | --- | --- | --- | --- | --- | --- | --- |
| Our DFT code | r2scan+rvv10 | 500 | Mo1 | 15.527 | 195 | −4966.14833 | −0.008 | 0.0000 |
| Our DFT code | r2scan+rvv10 | 500 | Mo1 | 15.534 | 413 | −4966.14957 | −0.000 | 0.0000 |
| Our DFT code | r2scan+rvv10 | 500 | Mo1 | 15.602 | 3340 | −4966.14915 | −1.164 | 0.0000 |
| Our DFT code | r2scan+rvv10 | 500 | Mo1 | 15.762 | 3340 | −4966.14652 | −3.875 | 0.0000 |
| Our DFT code | r2scan+rvv10 | 500 | Mo1 | 15.755 | 3340 | −4966.14710 | −3.762 | 0.0000 |
| Our DFT code | r2scan+rvv10 | 500 | Mo1 | 15.592 | 3340 | −4966.14922 | −0.997 | 0.0000 |
| Our DFT code | r2scan+rvv10 | 500 | Mo1 | 15.756 | 3340 | −4966.12756 | −3.370 | 0.0000 |
| Our DFT code | r2scan+rvv10 | 500 | Mo1 | 15.793 | 3340 | −4966.12764 | −3.999 | 0.0000 |
| Our DFT code | r2scan+rvv10 | 500 | Mo1 | 16.040 | 3340 | −4966.06322 | −6.590 | 0.0000 |
| Our DFT code | r2scan+rvv10 | 500 | Mo1 | 16.086 | 3340 | −4966.06338 | −7.347 | 0.0000 |
| Our DFT code | r2scan+rvv10 | 500 | Mo1 | 16.358 | 3340 | −4965.96776 | −9.301 | 0.0000 |
| Our DFT code | r2scan+rvv10 | 500 | Mo1 | 16.389 | 3340 | −4965.96789 | −9.799 | 0.0000 |
| Our DFT code | r2scan+rvv10 | 500 | Mo1 | 16.673 | 3340 | −4965.84997 | −10.954 | 0.0000 |
| Our DFT code | r2scan+rvv10 | 500 | Mo1 | 16.733 | 3340 | −4965.85028 | −11.869 | 0.0000 |
| Our DFT code | r2scan+rvv10 | 500 | Mo1 | 17.062 | 3340 | −4965.71263 | −12.771 | 0.0000 |
| Our DFT code | r2scan+rvv10 | 500 | Mo1 | 17.116 | 3340 | −4965.71283 | −13.519 | 0.0000 |
| Our DFT code | r2scan+rvv10 | 500 | Mo1 | 17.487 | 3340 | −4965.56254 | −14.214 | 0.0000 |
| Our DFT code | r2scan+rvv10 | 500 | Mo1 | 17.516 | 3340 | −4965.56258 | −14.582 | 0.0000 |
| Our DFT code | r2scan+rvv10 | 500 | Mo1 | 17.906 | 3340 | −4965.40559 | −14.852 | 0.0000 |
| Our DFT code | r2scan+rvv10 | 500 | Mo1 | 17.926 | 3340 | −4965.40561 | −15.110 | 0.0000 |
| Our DFT code | r2scan+rvv10 | 500 | Mo1 | 18.328 | 3340 | −4965.24650 | −14.993 | 0.0000 |
| Our DFT code | r2scan+rvv10 | 500 | Mo1 | 18.349 | 3340 | −4965.24653 | −15.259 | 0.0000 |
| Our DFT code | r2scan+rvv10 | 500 | Mo1 | 18.765 | 3340 | −4965.08897 | −14.921 | 0.0000 |
| Our DFT code | r2scan+rvv10 | 500 | Mo1 | 19.172 | 3340 | −4964.93689 | −14.191 | 0.0000 |
| Our DFT code | r2scan+rvv10 | 500 | Mo1 | 19.196 | 3340 | −4964.93697 | −14.469 | 0.0000 |
